# A search for the first reaction for S4: Na8Li7Ga7Cu8Br30

Its self-consistent runs, the preliminary ones and those for corrections included. Energies and band edges depend on the program, functional, cutoff and k-points. VASP's pressures are less well converged than its energies
| Program | Functional | Cutoff (eV) | Cell | Å³/atom | k-points | Energy (eV) | Pressure (GPa) | Largest force (eV/Å) |
| --- | --- | --- | --- | --- | --- | --- | --- | --- |
| VASP | r2scan+rvv10 (spin) | 500 | Li1Br1 | 20.878 | 10 | −20.60768 |  | 0.0000 |
| VASP | r2scan+rvv10 | 600 | Li1Br1 | 20.242 | 8 | −20.60864 | 0.021 | 0.0000 |
| VASP | r2scan+rvv10 | 600 | Li1Br1 | 20.242 | 29 | −20.61835 | −0.082 | 0.0000 |
| VASP | r2scan+rvv10 (spin) | 500 | Na1Br1 | 26.321 | 10 | −19.96829 |  | 0.0000 |
| VASP | r2scan+rvv10 | 600 | Na1Br1 | 25.461 | 8 | −19.97009 | 0.025 | 0.0000 |
| VASP | r2scan+rvv10 | 600 | Na1Br1 | 25.461 | 20 | −19.97332 | 0.043 | 0.0000 |
| VASP | r2scan+rvv10 (spin) | 500 | Ga1Cu5 | 11.941 | 12 | −64.12941 |  | 0.0009 |
| VASP | r2scan+rvv10 | 600 | Ga1Cu5 | 11.731 | 15 | −64.17607 | 0.127 | 0.0007 |
| VASP | r2scan+rvv10 (spin) | 500 | Ga1Cu5 | 11.731 | 40 | −64.24060 |  | 0.0951 |
| VASP | r2scan+rvv10 | 500 | Ga1Cu5 | 11.731 | 40 | −64.24058 |  | 0.0953 |
| VASP | r2scan+rvv10 | 600 | Ga1Cu5 | 11.731 | 72 | −64.19735 | −0.143 | 0.0882 |
| VASP | r2scan+rvv10 (spin) | 500 | Ga2Cu6 | 12.082 | 12 | −86.15784 |  | 0.0960 |
| VASP | r2scan+rvv10 | 600 | Ga2Cu6 | 11.955 | 15 | −86.08307 | 0.116 | 0.0033 |
| VASP | r2scan+rvv10 (spin) | 500 | Ga2Cu6 | 11.955 | 35 | −86.12575 |  | 0.0041 |
| VASP | r2scan+rvv10 | 500 | Ga2Cu6 | 11.955 | 35 | −86.12575 |  | 0.0030 |
| VASP | r2scan+rvv10 | 600 | Ga2Cu6 | 11.955 | 60 | −86.16151 | 0.212 | 0.0061 |
| VASP | r2scan+rvv10 (spin) | 500 | Na4Ga4Br16 | 32.964 | 5 | −295.98360 |  | 0.1288 |
| VASP | r2scan+rvv10 | 600 | Na4Ga4Br16 | 30.933 | 3 | −296.10655 | −0.000 | 0.0036 |
| VASP | r2scan+rvv10 | 600 | Na4Ga4Br16 | 30.933 | 12 | −296.11767 | −0.004 | 0.0038 |
| VASP | r2scan+rvv10 (spin) | 500 | Ga4Cu16 | 12.005 | 8 | −214.29096 |  | 0.1214 |
| VASP | r2scan+rvv10 | 600 | Ga4Cu16 | 11.833 | 13 | −214.43650 | 0.111 | 0.0063 |
| VASP | r2scan+rvv10 (spin) | 500 | Ga4Cu16 | 11.833 | 27 | −214.58960 |  | 0.0727 |
| VASP | r2scan+rvv10 | 500 | Ga4Cu16 | 11.833 | 27 | −214.58961 |  | 0.0717 |
| VASP | r2scan+rvv10 | 600 | Ga4Cu16 | 11.833 | 48 | −214.48926 | −0.062 | 0.0437 |
| VASP | r2scan+rvv10 | 600 | Ga4Cu16 | 11.833 | 48 | −214.53955 | −0.137 | 0.0054 |
| VASP | r2scan+rvv10 (spin) | 500 | Li4Ga4Br16 | 30.351 | 5 | −298.41277 |  | 0.0699 |
| VASP | r2scan+rvv10 | 600 | Li4Ga4Br16 | 28.012 | 4 | −298.61732 | −0.016 | 0.0127 |
| VASP | r2scan+rvv10 | 600 | Li4Ga4Br16 | 28.012 | 14 | −298.62461 | 0.011 | 0.0129 |
| VASP | r2scan+rvv10 (spin) | 500 | Na4Li1Br5 | 25.190 | 5 | −100.41597 |  | 0.0445 |
| VASP | r2scan+rvv10 | 600 | Na4Li1Br5 | 24.414 | 4 | −100.43514 | 0.016 | 0.0064 |
| VASP | r2scan+rvv10 | 600 | Na4Li1Br5 | 24.414 | 14 | −100.44540 | 0.040 | 0.0057 |
| VASP | r2scan+rvv10 | 600 | O1H2 | 650.000 | 1 | −15.06425 | −0.002 | 0.0013 |
| VASP | r2scan+rvv10 | 600 | O1H2 | 650.000 | 1 | −15.06426 | −0.002 | 0.0012 |
| VASP | r2scan+rvv10 (spin) | 500 | H24O12 | 7.553 | 6 | −189.25167 |  | 0.1471 |
| VASP | r2scan+rvv10 | 600 | H24O12 | 7.623 | 6 | −189.36414 | 0.038 | 0.0126 |
| VASP | r2scan+rvv10 | 600 | H24O12 | 7.623 | 16 | −189.36403 | −0.232 | 0.0126 |
| VASP | r2scan+rvv10 (spin) | 500 | H24O12 | 7.799 | 6 | −189.14530 |  | 0.1302 |
| VASP | r2scan+rvv10 | 600 | H24O12 | 7.701 | 6 | −189.29033 | 0.054 | 0.0072 |
| VASP | r2scan+rvv10 | 600 | H24O12 | 7.701 | 18 | −189.29000 | −0.189 | 0.0077 |
| VASP | r2scan+rvv10 (spin) | 500 | H8O4 | 6.227 | 12 | −63.04217 |  | 0.1829 |
| VASP | r2scan+rvv10 | 600 | H8O4 | 6.065 | 12 | −63.09342 | 0.128 | 0.0228 |
| VASP | r2scan+rvv10 | 600 | H8O4 | 6.065 | 40 | −63.09322 | −0.156 | 0.0229 |
| VASP | r2scan+rvv10 (spin) | 500 | Li4H8Br4O4 | 12.670 | 12 | −146.26922 |  | 0.2204 |
| VASP | r2scan+rvv10 | 600 | Li4H8Br4O4 | 12.389 | 7 | −146.34555 | −0.020 | 0.0103 |
| VASP | r2scan+rvv10 | 600 | Li4H8Br4O4 | 12.389 | 26 | −146.34974 | −0.140 | 0.0091 |
| VASP | r2scan+rvv10 (spin) | 500 | Ga1Cu18 | 11.629 | 6 | −201.22770 |  | 0.0593 |
| VASP | r2scan+rvv10 | 600 | Ga1Cu18 | 11.425 | 10 | −201.45563 | 0.137 | 0.0044 |
| VASP | r2scan+rvv10 (spin) | 500 | Ga1Cu18 | 11.425 | 23 | −201.40462 |  | 0.0263 |
| VASP | r2scan+rvv10 | 500 | Ga1Cu18 | 11.425 | 23 | −201.40460 |  | 0.0258 |
| VASP | r2scan+rvv10 | 600 | Ga1Cu18 | 11.425 | 44 | −201.24584 | 0.056 | 0.0205 |
| VASP | r2scan+rvv10 (spin) | 500 | Na4Ga4Br12 | 31.673 | 6 | −239.04496 |  | 0.0498 |
| VASP | r2scan+rvv10 | 600 | Na4Ga4Br12 | 29.933 | 4 | −239.13384 | 0.002 | 0.0048 |
| VASP | r2scan+rvv10 | 600 | Na4Ga4Br12 | 29.933 | 15 | −239.13388 | 0.052 | 0.0062 |
